# Phonons of S2 in DFT: BaSrHgPbO4

Calculated with VASP (r²SCAN+rVV10) and phonopy.

## The displacements

| Run | Atom | Displacement (Å) | Energy above the undisplaced cell (meV) | Restoring force over displacement (eV/Å²) | Electronic steps |
| --- | --- | --- | --- | --- | --- |
| 1 | O 1 | 0.0151 0.0131 −0.0000 | 1.51 | 6.255 | 11 |
| 2 | O 1 | 0.0155 −0.0075 0.0101 | 0.77 | 4.042 | 11 |
| 3 | O 1 | 0.0041 −0.0168 −0.0099 | 2.60 | 15.816 | 11 |
| 4 | O 5 | 0.0151 0.0131 −0.0000 | 1.35 | 6.512 | 11 |
| 5 | O 5 | 0.0155 −0.0075 0.0101 | 0.92 | 7.176 | 11 |
| 6 | O 5 | 0.0041 −0.0168 −0.0099 | 0.79 | 5.425 | 11 |
| 7 | O 9 | 0.0151 0.0131 −0.0000 | 1.32 | 5.631 | 11 |
| 8 | O 9 | 0.0155 −0.0075 0.0101 | 0.17 | 4.761 | 11 |
| 9 | O 9 | 0.0041 −0.0168 −0.0099 | 2.20 | 14.812 | 11 |
| 10 | O 13 | 0.0151 0.0131 −0.0000 | 0.57 | 6.385 | 11 |
| 11 | O 13 | 0.0155 −0.0075 0.0101 | 1.36 | 4.374 | 11 |
| 12 | O 13 | 0.0041 −0.0168 −0.0099 | 4.69 | 20.524 | 11 |
| 13 | Sr 33 | 0.0151 0.0131 −0.0000 | 1.45 | 6.714 | 11 |
| 14 | Sr 33 | 0.0155 −0.0075 0.0101 | 1.42 | 7.443 | 11 |
| 15 | Sr 33 | 0.0041 −0.0168 −0.0099 | 1.72 | 6.921 | 11 |
| 16 | Ba 41 | 0.0151 0.0131 −0.0000 | 1.07 | 7.365 | 11 |
| 17 | Ba 41 | 0.0155 −0.0075 0.0101 | 1.03 | 6.450 | 11 |
| 18 | Ba 41 | 0.0041 −0.0168 −0.0099 | 0.66 | 6.122 | 11 |
| 19 | Hg 49 | 0.0151 0.0131 −0.0000 | 1.95 | 8.938 | 11 |
| 20 | Hg 49 | 0.0155 −0.0075 0.0101 | 0.99 | 4.610 | 11 |
| 21 | Hg 49 | 0.0041 −0.0168 −0.0099 | 7.23 | 35.151 | 11 |
| 22 | Pb 57 | 0.0151 0.0131 −0.0000 | 3.05 | 14.627 | 12 |
| 23 | Pb 57 | 0.0155 −0.0075 0.0101 | 2.03 | 8.016 | 11 |
| 24 | Pb 57 | 0.0041 −0.0168 −0.0099 | 3.52 | 17.242 | 11 |
| 25 | O 1 | −0.0151 −0.0131 0.0000 | 1.02 | 6.411 | 11 |
| 26 | O 1 | −0.0155 0.0075 −0.0101 | 0.83 | 3.971 | 11 |
| 27 | O 1 | −0.0041 0.0168 0.0099 | 4.04 | 17.471 | 11 |
| 28 | O 5 | −0.0151 −0.0131 0.0000 | 1.22 | 6.328 | 11 |
| 29 | O 5 | −0.0155 0.0075 −0.0101 | 2.06 | 7.741 | 11 |
| 30 | O 5 | −0.0041 0.0168 0.0099 | 1.37 | 5.400 | 11 |
| 31 | O 9 | −0.0151 −0.0131 0.0000 | 0.96 | 5.755 | 11 |
| 32 | O 9 | −0.0155 0.0075 −0.0101 | 1.78 | 5.004 | 11 |
| 33 | O 9 | −0.0041 0.0168 0.0099 | 3.93 | 15.817 | 11 |
| 34 | O 13 | −0.0151 −0.0131 0.0000 | 1.95 | 6.183 | 11 |
| 35 | O 13 | −0.0155 0.0075 −0.0101 | 0.36 | 4.240 | 11 |
| 36 | O 13 | −0.0041 0.0168 0.0099 | 3.18 | 18.842 | 11 |
| 37 | Sr 33 | −0.0151 −0.0131 0.0000 | 1.23 | 6.687 | 11 |
| 38 | Sr 33 | −0.0155 0.0075 −0.0101 | 1.50 | 7.189 | 11 |
| 39 | Sr 33 | −0.0041 0.0168 0.0099 | 1.02 | 6.820 | 11 |
| 40 | Ba 41 | −0.0151 −0.0131 0.0000 | 1.89 | 7.451 | 11 |
| 41 | Ba 41 | −0.0155 0.0075 −0.0101 | 1.56 | 6.494 | 11 |
| 42 | Ba 41 | −0.0041 0.0168 0.0099 | 1.77 | 6.074 | 11 |
| 43 | Hg 49 | −0.0151 −0.0131 0.0000 | 1.65 | 9.066 | 11 |
| 44 | Hg 49 | −0.0155 0.0075 −0.0101 | 0.88 | 4.701 | 11 |
| 45 | Hg 49 | −0.0041 0.0168 0.0099 | 6.87 | 35.361 | 11 |
| 46 | Pb 57 | −0.0151 −0.0131 0.0000 | 2.86 | 14.986 | 11 |
| 47 | Pb 57 | −0.0155 0.0075 −0.0101 | 1.28 | 8.528 | 11 |
| 48 | Pb 57 | −0.0041 0.0168 0.0099 | 3.11 | 15.997 | 11 |

## The run that the report quotes

```
DAV:   5    -0.152036418260E+04   -0.24024E-02   -0.23764E-02  1376   0.572E-01    0.462E-01
DAV:   6    -0.152036422758E+04   -0.44985E-04   -0.28204E-03  1384   0.226E-01    0.179E-01
DAV:   7    -0.152036422966E+04   -0.20802E-05   -0.59028E-04  1336   0.105E-01    0.404E-02
DAV:   8    -0.152036423817E+04   -0.85081E-05   -0.11643E-04  1208   0.424E-02    0.416E-02
DAV:   9    -0.152036424480E+04   -0.66286E-05   -0.19413E-05   952   0.202E-02    0.743E-03
DAV:  10    -0.152036424718E+04   -0.23858E-05   -0.35675E-06   592   0.111E-02    0.403E-03
DAV:  11    -0.152036424811E+04   -0.92905E-06   -0.16258E-06   536   0.847E-03
   1 F= -.15203642E+04 E0= -.15203642E+04  d E =-.377098-139
```

```
  FREE ENERGIE OF THE ION-ELECTRON SYSTEM (eV)
  ---------------------------------------------------
  free  energy   TOTEN  =     -1520.36424811 eV

  energy  without entropy=    -1520.36424811  energy(sigma->0) =    -1520.36424811
 POSITION                                       TOTAL-FORCE (eV/Angst)
 -----------------------------------------------------------------------------------
     13.01915     -2.29306     -0.99295         0.001282     -0.024168     -0.021917
     11.75001     -9.61796     -0.99130         0.002153     -0.026974     -0.017857
     16.37972      0.60553      5.04005        -0.048596      0.210736      0.145282
      5.86810     -2.27381     -0.97806         0.004952     -0.023608     -0.021329
     12.34824     -5.98742     -1.90109         0.015753     -0.021582      0.014422
      8.55777     -3.06958      4.14679         0.012603     -0.017182      0.018915
      6.46633      1.35674     -1.88785         0.016416     -0.026876      0.010354
      5.19719     -5.96817     -1.88620         0.016795     -0.019703      0.011741
      6.82991     -6.26847     -4.53886         0.020910     -0.042410      0.011105
     11.45962      3.95502      1.49249         0.027397     -0.043738      0.008164
     10.19048     -3.36988      1.49414         0.025982     -0.040137      0.004066
     17.34153     -3.38913      1.47925         0.027560     -0.056183      0.000932
      5.20992      0.90994      1.34553         0.002816      0.046177     -0.015821
     12.36097      0.89069      1.33064         0.001383      0.048185     -0.021078
     11.09183     -6.43421      1.33229         0.006200      0.047643     -0.020011
      9.00039     -2.00789     -4.70236        -0.053441      0.333727      0.181348
      9.99353     -4.01277     -1.53715        -0.025985      0.050205     -0.007966
      8.72439    -11.33768     -1.53550        -0.023454      0.042450     -0.000910
     13.35410     -1.11418      4.49584        -0.030175      0.039469     -0.007218
      2.84248     -3.99352     -1.52226        -0.022633      0.041218     -0.008756
      9.09218     -0.94844     -1.37530        -0.003244     -0.052818      0.011605
      7.82304     -8.27334     -1.37365        -0.004100     -0.050144      0.017307
     14.97409     -8.29259     -1.38854        -0.006843     -0.045726      0.020581
     11.18362     -5.37476      4.65934         0.002103     -0.044529      0.018309
     13.71768     -8.73939      1.84484        -0.014456      0.021472     -0.012524
     11.62624     -4.31307     -4.18980        -0.015407      0.027679     -0.006768
      7.83577     -1.39523      1.85808        -0.015638      0.020857     -0.012928
     14.98682     -1.41448      1.84319        -0.014611      0.019466     -0.014986
      3.80429     -7.98818     -5.08306        -0.009952      0.023583      0.021551
      8.43400      2.23531      0.94829        -0.001810      0.018382      0.020649
      7.16486     -5.08959      0.94994        -0.003808      0.024911      0.016388
     14.31591     -5.10884      0.93505        -0.001015      0.023294      0.019950
      8.30945     -2.99120     -0.10632        -0.010547      0.003344      0.027065
     15.46050     -3.01045     -0.12121        -0.011259      0.006545      0.024712
     14.19136    -10.33535     -0.11956        -0.006890      0.004282      0.023034
      9.57859      4.33370     -0.10797        -0.031452      0.014976      0.020865
      5.99265      2.95270      0.07655         0.017828      0.015398     -0.029893
      4.72351     -4.37220      0.07819         0.009502     -0.004513     -0.023388
     11.87456     -4.39145      0.06331         0.009680     -0.004795     -0.023176
     10.60542    -11.71636      0.06496         0.015499      0.019582     -0.032588
     10.89516     -2.03093     -2.86786         0.047319     -0.005896     -0.008958
      9.62602     -9.35584     -2.86621         0.031692     -0.005545     -0.031507
     14.25574      0.86766      3.16514         0.045355     -0.006074     -0.015195
     12.98660     -6.45725      3.16679         0.028710     -0.006789     -0.028345
      5.92827     -8.25031     -3.20815        -0.029385      0.007594      0.029061
     10.55799      1.97319      2.82320        -0.031229      0.007376      0.028553
      9.28885     -5.35172      2.82484        -0.040043     -0.000664      0.045744
      7.19741     -0.92540     -3.20980        -0.043943      0.019778      0.042626
     18.55438     -8.02653      0.17476         0.103244     -0.569366     -0.395499
      5.52556     -0.67998      0.19294        -0.011347      0.002755      0.013253
     12.67661     -0.69923      0.17805        -0.011125      0.003139      0.013953
     11.40747     -8.02413      0.17970        -0.011033      0.003026      0.013484
      7.50740     -6.68342     -0.22106         0.010492     -0.000393     -0.011072
     14.65845     -6.70267     -0.23595         0.008939     -0.003048     -0.014622
      1.62549      0.66073     -0.20782         0.013654     -0.008363     -0.017335
      8.77654      0.64148     -0.22271         0.009628      0.002386     -0.009565
      6.48659     -4.65955     -3.20591        -0.019265      0.003771     -0.011009
     13.63764     -4.67880     -3.22080        -0.016603      0.008576     -0.010134
      9.84717     -1.76096      2.82709        -0.014966      0.009441     -0.010426
     16.99822     -1.78021      2.81220        -0.017600      0.017267     -0.003088
     10.33684     -5.62169     -2.87010         0.017796     -0.013597      0.004986
      6.54637     -2.70385      3.17778         0.016157     -0.010424      0.004353
     13.69742     -2.72310      3.16290         0.016043     -0.006304      0.011013
      3.18579     -5.60244     -2.85521         0.016015     -0.007143      0.010498
 -----------------------------------------------------------------------------------
    total drift:                                0.000478     -0.000730     -0.000982
```

## Frequencies at the wave vectors that the supercell holds, in THz

(0.250, −0.250, 0.500): 1.08 1.23 1.27 1.47 1.53 1.66 1.77 1.89 1.93 2.04 2.25 2.41 2.60 2.84 3.02 3.22 3.43 3.65 3.91 4.20 4.36 4.63 5.05 5.18 6.06 6.47 6.85 7.06 7.28 7.57 7.98 8.14 8.32 8.40 9.02 9.16 9.80 10.50 10.64 11.01 11.78 12.23 15.55 16.10 16.65 16.96 17.88 18.75

(0.500, 0.500, 0.000): 1.19 1.22 1.41 1.43 1.51 1.78 1.88 1.90 1.93 2.25 2.26 2.55 2.85 2.95 2.97 3.31 3.60 3.64 3.76 3.87 4.39 4.64 4.89 4.96 6.49 6.88 7.10 7.14 7.29 7.44 7.67 7.83 8.30 8.47 8.90 9.14 9.98 10.24 10.65 10.92 11.58 12.33 15.58 15.99 16.82 16.87 18.18 18.46

Further known sources of error: the phonons' missing dipole–dipole term.
